# Thermal expansion and heat capacity: Fr5Hg, polymorph S188

Fr5Hg is treated as an alloy, with no charges.

The potential here is PET-MAD (pet-mad-s v1.6.0), an open one that learned r²SCAN and covers these elements. It has no spin–orbit coupling, and no bar covers that. Fr is given a mass of 223.02, and the heat and damage of radioactive decay are left out.

## Polymorph S188

The structure (P1, 24 atoms) was taken from DFT and relaxed again in PET-MAD, since phonons need a structure at rest in the forces that are used. Its volume went from 93.592 to 105.984 Å³ per atom, a change of 13.2%, and the furthest that an atom moved within the cell was 0.662 Å. The conventional cell is then a = 5.428, b = 9.568 and c = 49.148 Å, with α = 86.6°, β = 86.8° and γ = 88.8°.

The force constants come from moving each of the 12 atoms of the primitive cell by ±0.02 Å along three axes, in a supercell of 144 atoms whose shortest repeat is 18.7 Å. On a mesh of 24×24×2 wave vectors, which avoids Γ, the frequencies reach 2.20 THz and average 0.94 THz. The lowest is 0.05 THz, so none is imaginary.

The harmonic modes give the following.

| T (K) | Heat capacity at a fixed cell (J/(K mol of atoms)) | Vibrational entropy (J/(K mol of atoms)) |
| --- | --- | --- |
| 50 | 22.94 | 32.17 |
| 100 | 24.38 | 48.67 |
| 150 | 24.67 | 58.62 |
| 200 | 24.77 | 65.73 |
| 250 | 24.82 | 71.26 |
| 300 | 24.85 | 75.79 |
| 350 | 24.86 | 79.62 |
| 400 | 24.87 | 82.94 |
| 450 | 24.88 | 85.87 |
| 500 | 24.88 | 88.49 |
| 600 | 24.89 | 93.03 |
| 700 | 24.89 | 96.87 |
| 800 | 24.90 | 100.19 |
| 900 | 24.90 | 103.12 |
| 1000 | 24.90 | 105.75 |

As a test, six supercells were drawn from the harmonic phonons' own distribution of displacements, with zero-point motion. This is the rms force that the harmonic constants miss in them, as a share of the whole, at the first of 100, 300 and 600 K where it passes 40%. A large share need not shift an element's mean frequency much.

| T (K) | All atoms of S188 | Hg | Fr |
| --- | --- | --- | --- |
| 100 | 61% | 53% | 65% |

Polymorph S188's thermal expansion couldn't be calculated. To first order, warming to 300 K would strain it by 3.3% in the mean and 11.1% along one direction, and that theory is used only up to 1.7% and 3%. On the 24×24×2 mesh that gives the expansion, which can miss softer modes between its points, its lowest interpolated branch reaches 0.05 THz, and so soft a branch can make the strains from warming far too large. For these phonons DFT's structure of S188 was relaxed afresh in PET-MAD, which changed it by 13.2% in volume and up to 0.66 Å in an atom's place. The phonons are those of the result, which can differ from the search's structure too. In S188 61% of the rms force at 100 K isn't harmonic, so its values at that temperature and above are rough. Values above room temperature assume that the phase survives. The electrons' heat capacity is left out.
